# Phonons of Ta3Ga2 in DFT: Ba3Ta4Ga13

Calculated with VASP (r²SCAN+rVV10) and phonopy.

## The displacements

| Run | Atom | Displacement (Å) | Energy above the undisplaced cell (meV) | Restoring force over displacement (eV/Å²) | Electronic steps |
| --- | --- | --- | --- | --- | --- |
| 1 | Ga 1 | 0.0000 −0.0140 −0.0142 | 2.30 | 14.259 | 21 |
| 2 | Ta 33 | 0.0000 −0.0140 −0.0142 | 3.90 | 15.667 | 23 |
| 3 | Ta 65 | −0.0115 −0.0115 −0.0117 | 2.87 | 14.269 | 21 |
| 4 | Ga 1 | 0.0000 0.0140 0.0142 | 3.47 | 13.975 | 35 |
| 5 | Ta 33 | 0.0000 0.0140 0.0142 | 2.44 | 15.669 | 23 |
| 6 | Ta 65 | 0.0115 0.0115 0.0117 | 2.85 | 14.265 | 19 |

## The run that the report quotes

```
DAV:  17    -0.281559703866E+04    0.34359E-03   -0.47526E-04 23664   0.111E-01    0.332E-01
DAV:  18    -0.281559698452E+04    0.54138E-04   -0.11892E-04 24064   0.316E-02    0.123E-01
DAV:  19    -0.281559699634E+04   -0.11823E-04   -0.14992E-05 16856   0.205E-02    0.137E-01
DAV:  20    -0.281559697907E+04    0.17275E-04   -0.55062E-06 12328   0.179E-02    0.867E-02
DAV:  21    -0.281559696028E+04    0.18788E-04   -0.12108E-05 15152   0.983E-03    0.176E-02
DAV:  22    -0.281559696297E+04   -0.26869E-05   -0.20102E-06  9704   0.456E-03    0.122E-02
DAV:  23    -0.281559696314E+04   -0.17433E-06   -0.68427E-07  9632   0.385E-03
   1 F= -.28155970E+04 E0= -.28155385E+04  d E =-.116985E+00
```

```
  FREE ENERGIE OF THE ION-ELECTRON SYSTEM (eV)
  ---------------------------------------------------
  free  energy   TOTEN  =     -2815.59696314 eV

  energy  without entropy=    -2815.47997790  energy(sigma->0) =    -2815.53847052
 POSITION                                       TOTAL-FORCE (eV/Angst)
 -----------------------------------------------------------------------------------
     -9.41081      0.86059      0.00000        -0.040088     -0.040710     -0.000277
     -2.56321      7.70819     -3.47536        -0.039764     -0.039189     -0.000661
     -2.56321      7.70819      0.00000        -0.039706     -0.039774     -0.000047
     -9.41081      0.86059     -3.47536        -0.040369     -0.039316      0.000092
     -2.56321      0.86059      0.00000        -0.039232     -0.040402     -0.000080
     -2.56321      0.86059    -10.42609        -0.039332     -0.040222      0.000557
     -2.56321      0.86059     -6.95073        -0.039644     -0.045383      0.004889
     -2.56321      0.86059     -3.47536        -0.031986     -0.094941     -0.044436
     -7.70819      4.28439      0.00000         0.101357     -0.096424     -0.075156
     -7.70819      4.28439      3.47536         0.031661     -0.027341     -0.006603
     -0.86059     11.13199      0.00000         0.039477     -0.039636      0.000246
     -7.70819      4.28439     -3.47536         0.040085     -0.040243      0.000258
     -0.86059      4.28439      0.00000         0.039983     -0.039837      0.000238
     -7.70819     -2.56321     -3.47536         0.039704     -0.039225      0.000335
     -0.86059      4.28439     -6.95073         0.040147     -0.040308      0.000258
     -0.86059      4.28439     -3.47536         0.039602     -0.040026      0.000307
     -5.98701     -4.28439     -6.95073        -0.041278      0.039306     -0.000095
      0.86059      2.56321    -10.42609        -0.040434      0.039662     -0.000357
      0.86059      2.56321     -6.95073        -0.038991      0.040340     -0.000374
      0.86059      2.56321     -3.47536        -0.039397      0.039570     -0.000135
     -5.98701      2.56321     -0.00000        -0.041231      0.039966     -0.000197
      0.86059      9.41081     -3.47536        -0.040285      0.038982      0.000204
     -5.98701      2.56321     -6.95073        -0.038651      0.038289      0.001240
     -5.98701      2.56321     -3.47536        -0.039388      0.039000     -0.000022
     -4.28439     -0.86059     -6.95073         0.017637      0.044828     -0.017739
     -4.28439     -0.86059     -3.47536         0.069351      0.036500     -0.023840
      2.56321      5.98701     -6.95073         0.039865      0.039581      0.000140
      2.56321      5.98701     -3.47536         0.039671      0.039650      0.000082
     -4.28439      5.98701      0.00000         0.039603      0.040343     -0.000320
     -4.28439      5.98701      3.47536         0.038194      0.039980     -0.000871
     -4.28439      5.98701     -6.95073         0.040130      0.039583      0.000019
     -4.28439      5.98701     -3.47536         0.039613      0.040339     -0.000315
     -2.22153     -1.21630     -5.22729        -0.107403      0.221741      0.268383
     -2.22153     -1.20227     -1.73768        -0.045982      0.045972     -0.015803
      4.62607      5.64533     -5.21304        -0.046691      0.048782      0.001196
     -2.22153     -1.20227     -8.68841        -0.048809      0.048858     -0.018856
     -2.22153      5.64533      1.73768        -0.047506      0.047789      0.000562
     -9.06913     -1.20227     -1.73768        -0.047555      0.046559      0.000014
     -2.22153      5.64533     -5.21304        -0.047429      0.046738      0.000634
     -2.22153      5.64533     -1.73768        -0.047426      0.046680     -0.000157
     -8.04987      2.22153      1.73768         0.051584      0.043588     -0.001089
     -1.20227      9.06913     -1.73768         0.047919      0.045651     -0.000378
     -8.04987      2.22153     -5.21304         0.047500      0.048505     -0.000062
     -8.04987      2.22153     -1.73768         0.051810      0.044244     -0.004474
     -8.04987     -4.62607     -5.21304         0.047809      0.048522     -0.000045
     -1.20227      2.22153     -8.68841         0.047323      0.047043     -0.001737
     -1.20227      2.22153     -5.21304         0.050709      0.043737     -0.001155
     -1.20227      2.22153     -1.73768         0.047507      0.043271     -0.002820
     -4.62607      8.04987     -5.21304         0.046075     -0.051077      0.001787
     -4.62607      8.04987     -1.73768         0.048020     -0.046126      0.000311
     -4.62607      8.04987      1.73768         0.046090     -0.048328      0.001597
    -11.47367      1.20227     -1.73768         0.049054     -0.045094      0.001311
      2.22153      8.04987     -5.21304         0.046394     -0.047433     -0.001049
     -4.62607      1.20227     -8.68841         0.047259     -0.047321     -0.001940
     -4.62607      1.20227     -5.21304         0.040057     -0.047828     -0.006333
     -4.62607      1.20227     -1.73768         0.051524     -0.051536     -0.005977
     -5.64533     -2.22153     -5.21304        -0.051466     -0.049270     -0.001183
      1.20227      4.62607     -8.68841        -0.047836     -0.046839     -0.000467
      1.20227      4.62607     -5.21304        -0.047550     -0.046752     -0.000083
      1.20227      4.62607     -1.73768        -0.052007     -0.046606     -0.004374
     -5.64533      4.62607      1.73768        -0.050732     -0.049236     -0.001199
      1.20227     11.47367     -1.73768        -0.048001     -0.044881     -0.002441
     -5.64533      4.62607     -5.21304        -0.047844     -0.046760     -0.000101
     -5.64533      4.62607     -1.73768        -0.046716     -0.048644     -0.002339
     -3.42380     -3.42380     -6.95073        -0.000394     -0.009229     -0.014043
     -3.42380     -3.42380     -3.47536         0.000044     -0.009124     -0.006588
      3.42380      3.42380     -6.95073         0.000020     -0.001109      0.001663
      3.42380      3.42380     -3.47536        -0.000001     -0.001416      0.000393
     -3.42380      3.42380      0.00000         0.000363      0.000322     -0.000092
     -3.42380      3.42380      3.47536         0.001143     -0.000692      0.001130
     -3.42380      3.42380     -6.95073        -0.001819     -0.000151     -0.000008
     -3.42380      3.42380     -3.47536        -0.000826      0.000161     -0.002489
      0.00000      0.00000     -6.95073        -0.000693     -0.009742     -0.007344
      0.00000      0.00000     -3.47536        -0.000112     -0.009635     -0.012135
      0.00000      0.00000      0.00000        -0.000447     -0.000822      0.000697
      0.00000      0.00000    -10.42609        -0.000086     -0.000782      0.001272
      0.00000      6.84760      0.00000         0.000026     -0.000952     -0.000465
     -6.84760      0.00000     -3.47536        -0.000277     -0.001852     -0.002088
     -6.84760      0.00000      0.00000         0.000047     -0.000536      0.000256
      0.00000      6.84760     -3.47536         0.001027     -0.001331      0.000770
 -----------------------------------------------------------------------------------
    total drift:                                0.000006      0.000210      0.000059
```

## Frequencies at the wave vectors that the supercell holds, in THz

(0.500, 0.000, 0.000): 1.80 2.44 2.44 3.16 3.16 3.33 3.72 3.86 3.87 4.23 4.23 4.24 4.24 4.33 4.79 5.00 5.00 5.46 6.51 6.70 7.04 7.04 7.10 7.36 7.36 7.91 7.91 8.02 9.07 9.54

(0.250, 0.000, 0.500): 2.29 2.29 2.73 2.73 3.15 3.15 3.38 3.38 3.54 3.54 4.12 4.12 4.22 4.22 4.79 4.79 4.90 4.90 6.79 6.79 7.02 7.02 7.12 7.12 7.47 7.47 7.75 7.75 9.39 9.39

(0.000, 0.500, 0.500): 2.50 2.50 2.75 2.75 2.81 2.81 3.29 3.29 3.77 3.77 3.87 3.87 4.09 4.09 4.20 4.20 5.13 5.13 6.80 6.80 6.98 6.98 7.16 7.16 7.49 7.49 7.50 7.50 9.36 9.36

(0.500, 0.500, 0.500): 2.66 2.66 3.28 3.28 3.32 3.32 3.64 3.64 3.71 3.71 3.95 3.95 4.42 4.42 4.54 4.54 5.06 5.06 6.65 6.65 7.30 7.30 7.38 7.38 7.61 7.61 7.62 7.62 9.35 9.35
